# Thermal conductivity of the lattice: LiAgH2O2, polymorph F2

The nominal charges in LiAgH2O2 are Li +1, Ag +1, H +1 and O -2.

Thermal conductivity of the lattice of polymorph F2, from three-phonon and isotope scattering in the learned potential (phono3py, relaxation times, with the terms between branches)
Polymorph F2 is an ensemble of orderings. The values are for ordering F2-1 (P1, 48 atoms) and ordering F2-2 (P1, 48 atoms), which stand for 73% and 27% of its weight at 300 K, each for itself and for any uncalculated orderings that are assigned to it. Its values are their averages with those weights, scaled to add up to one, at every temperature, and a spread is their weighted standard deviation. Each is a periodic ordering, so disorder within a crystal isn't included.
| T (K) | Mean over directions (W/(m K)) | Share from coherence between branches | Spread among orderings |
| --- | --- | --- | --- |
| 100 | 9.78 | 3% | 0.16 |
| 200 | 4.83 | 11% | 0.060 |
| 300 | 3.44 | 19% | 0.031 |
| 600 | 2.18 | 37% | 0.0069 |
| 900 | 1.77 | 48% | 0.00016 |

At 300 K, in W/(m K)
| Mean | Error bar | Along a in ordering F2-1 | Along b in ordering F2-1 | Along c in ordering F2-1 | Mean with 30 nm grains |
| --- | --- | --- | --- | --- | --- |
| 3.4 | ±1.6 | 3.49 | 2.56 | 4.24 | 2.56 |

Sources of the error bar of ordering F2-1, added in quadrature
| Source | Arithmetic | Change (W/(m K)) |
| --- | --- | --- |
| Mesh, carried on to an endless one | (3.425 − 2.814)/(∛(99/36) − 1) | 1.524 |
| Range of the constants | 2.638 − 2.814 | −0.176 |

Diffusivity κ/C and effusivity √(κC) of ordering F2-1, from the mean conductivity and the harmonic heat capacity
| T (K) | κ (W/(m K)) | C (MJ/(m³ K)) | Diffusivity (mm²/s) | Effusivity (W √s/(m² K)) |
| --- | --- | --- | --- | --- |
| 100 | 9.69 | 1.16 | 8.36 | 3350 |
| 300 | 3.43 | 2.57 | 1.33 | 2970 |
| 600 | 2.18 | 3.29 | 0.663 | 2680 |

The modes of ordering F2-1 at 300 K, with medians weighted by the heat carried as particles
| Median frequency (THz) | Speed (km/s) | Lifetime (ps) | Mean free path (nm) |
| --- | --- | --- | --- |
| 1.6 | 1.88 | 8.8 | 11 |

Anharmonicity of ordering F2-1
| T (K) | Width ÷ frequency, capped at 100%, mean by heat capacity | Heat capacity in overdamped modes | Anharmonic share of the rms force |
| --- | --- | --- | --- |
| 100 | 0.6% | 0.0% | 48% |
| 300 | 2.7% | 0.0% | 50% |
| 600 | 5.6% | 0.0% | 60% |

Limits and warnings
The bar is the mean's alone, and covers the mesh and the range of the third-order constants, but those constants weren't tested against DFT for ordering F2-1 or ordering F2-2. It doesn't cover the harmonic supercell's size, four-phonon scattering, the shift of frequencies with temperature or defects, which may matter more.
The error bar is the weighted mean of the orderings' own, which are 1.534 for ordering F2-1 and 1.709 for ordering F2-2.
In ordering F2-1 a coarser mesh changes the value at 300 K by −18%, so it isn't converged to better than that.
In ordering F2-2 a coarser mesh changes the value at 300 K by −20%, so it isn't converged to better than that.
With the force constants interpolated between the supercell's own wave vectors, ordering F2-2 has imaginary modes down to 0.07i THz, which are left out of any sum that meets them. They may be artefacts of that interpolation.
In ordering F2-1 48% of the rms force at 100 K isn't harmonic, so its values at that temperature and above are rough.
In ordering F2-2 49% of the rms force at 100 K isn't harmonic, so its values at that temperature and above are rough.
No separate long-range electric term is added to the phonons, so the splitting of longitudinal from transverse optical modes is missing at Γ and rough near it.
The values are for a perfect crystal, and assume that the phase survives at each temperature.

Wall time and hardware
The test of anharmonicity, the third-order constants and phono3py's three runs, in the learned potential, for ordering F2-1 (48 atoms in the cell): 1,807 s on one H100 and 20 CPU cores, both shared with up to five other calculations.
The test of anharmonicity, the third-order constants and phono3py's three runs, in the learned potential, for ordering F2-2 (48 atoms in the cell): 1,701 s on one H100 and 20 CPU cores, both shared with up to five other calculations.




Further known sources of error: the mesh of k-points or wave vectors.